# The filling of voids for S4: NaZn2AsSe

Its self-consistent runs, the preliminary ones and those for corrections included. Energies and band edges depend on the cutoff and k-points, and different programs and functionals share no zero
| Program | Functional | Cutoff (eV) | Cell | Å³/atom | k-points | Energy (eV) | Pressure (GPa) | Largest force (eV/Å) |
| --- | --- | --- | --- | --- | --- | --- | --- | --- |
| VASP | r2scan+rvv10 (spin) | 500 | Na2Zn4As2Se2H2 | 19.093 | 8 | −110.36542 |  | 0.2911 |
| VASP | r2scan+rvv10 | 600 | Na2Zn4As2Se2H2 | 19.107 | 8 | −110.38906 | 0.063 | 0.0053 |
| VASP | r2scan+rvv10 | 600 | Na2Zn4As2Se2H2 | 19.107 | 30 | −110.40948 | 0.061 | 0.0121 |
| VASP | r2scan+rvv10 (spin) | 500 | H2 | 11.780 | 30 | −6.81535 |  | 0.0908 |
| VASP | r2scan+rvv10 | 600 | H2 | 12.342 | 18 | −6.82594 | −0.005 | 0.0026 |
| VASP | r2scan+rvv10 | 600 | H2 | 92.853 | 18 | −6.81724 | 0.263 | 0.1970 |
| VASP | r2scan+rvv10 | 600 | H2 | 10.020 | 6 | −6.82759 | 0.105 | 0.0569 |
| VASP | r2scan+rvv10 | 600 | H2 | 15.795 | 22 | −6.82385 | 0.030 | 0.0083 |
| VASP | r2scan+rvv10 | 600 | H2 | 11.696 | 18 | −6.82570 | −0.004 | 0.0037 |
| VASP | r2scan+rvv10 (spin) | 500 | Zn1Se1 | 22.706 | 10 | −24.29481 |  | 0.0000 |
| VASP | r2scan+rvv10 | 600 | Zn1Se1 | 22.578 | 8 | −24.25036 | −0.082 | 0.0000 |
| VASP | r2scan+rvv10 | 600 | Zn1Se1 | 22.578 | 22 | −24.31067 | −0.238 | 0.0000 |
| VASP | r2scan+rvv10 (spin) | 500 | Na1Zn4As3 | 20.138 | 8 | −82.87918 |  | 0.1305 |
| VASP | r2scan+rvv10 | 600 | Na1Zn4As3 | 19.825 | 8 | −82.88875 | −0.038 | 0.0118 |
| VASP | r2scan+rvv10 | 600 | Na1Zn4As3 | 19.825 | 28 | −82.90864 | 0.006 | 0.0146 |
| VASP | r2scan+rvv10 | 600 | Na1Zn4As3 | 19.825 | 20 | −82.89193 | 0.011 | 0.0151 |
| VASP | r2scan+rvv10 (spin) | 500 | Na16Zn12Se20 | 22.815 | 4 | −488.94124 |  | 0.1172 |
| VASP | r2scan+rvv10 | 600 | Na16Zn12Se20 | 22.121 | 3 | −488.89420 | 0.017 | 0.0165 |
| VASP | r2scan+rvv10 | 600 | Na16Zn12Se20 | 22.121 | 11 | −489.11726 | 0.032 | 0.0215 |
| VASP | r2scan+rvv10 (spin) | 500 | H4 | 13.946 | 24 | −13.63070 |  | 0.0919 |
| VASP | r2scan+rvv10 | 600 | H4 | 11.518 | 16 | −13.65658 | 0.007 | 0.0061 |
| VASP | r2scan+rvv10 | 600 | H4 | 12.527 | 18 | −13.65718 | −0.003 | 0.0024 |
| VASP | r2scan+rvv10 | 600 | H4 | 12.527 | 80 | −13.65719 | −0.222 | 0.0023 |
| VASP | r2scan+rvv10 | 600 | Na2Zn4As2Se2H2 | 19.107 | 16 | −110.40678 | 0.085 | 0.0105 |
